# Piezoelectricity, polarisation and second harmonics: KSe5Br3N4O3, polymorph S44

The nominal charges in KSe5Br3N4O3 are K +1, Se +4, Br -1, N -3 and O -2.

## Strained cells

The point group 1 has no inversion centre, so a strain can polarise the crystal. The relaxed cell was strained in each of the six ways, in both senses, with the atoms held at their fractional places. Each cell gave its polarisation as a Berry phase, its stress and its forces, in r²SCAN+rVV10 in our DFT code, on a mesh of 5×4×3 k-points. Shears are engineering strains, and a positive stress is a tension. The phases are along the cell's three vectors, in cycles, and only their changes mean anything. For each cell our DFT code printed the axis, the mesh, and the electronic, ionic and total phases, and returned the stress in GPa, as xx, yy, zz, yz, xz and xy, and the forces in eV/Å:

```
strain xx +1%
b1 5×4×3 -0.35931589 153.90690262 153.54758673
b2 5×4×3 -0.57205069 169.90365687 169.33160618
b3 5×4×3 -0.60204162 158.54435208 157.94231046
stress 1.1095 0.3396 0.2429 -0.0004 0.0202 0.0915
N1 1.12122 0.55843 -0.04387
N2 0.00798 0.00198 -0.00967
N3 -0.00632 -0.00347 0.01250
N4 -1.12195 -0.55770 0.04263
N5 0.01482 -0.06350 -0.04399
N6 -0.00156 0.00049 -0.00427
N7 0.00350 0.00106 0.00452
N8 -0.01171 0.06354 0.04493
O1 0.06149 0.04284 -0.11450
O2 0.49182 -0.10129 0.16270
O3 0.02962 -0.04170 -0.00379
O4 0.10002 0.05433 -0.12765
O5 -0.40831 -0.17077 -0.12759
O6 0.34691 -0.14743 -0.13770
K1 0.00282 -0.00231 0.00485
K2 0.01810 0.01096 -0.00405
Se1 -0.05030 0.05181 0.05172
Se2 -0.01310 -0.00472 0.15272
Se3 -0.20919 -0.01107 -0.06815
Se4 0.20270 -0.08013 0.05750
Se5 -0.46181 0.12602 -0.15226
Se6 -0.06695 0.10254 0.01592
Se7 0.25801 0.14107 0.27223
Se8 -0.12744 -0.14768 -0.03010
Se9 0.20540 0.03895 0.03033
Se10 -0.25766 0.17102 0.14629
Br1 0.02981 -0.03275 0.00297
Br2 0.04160 0.04459 -0.04930
Br3 -0.07085 0.00340 -0.00936
Br4 -0.03643 -0.03698 -0.00796
Br5 0.00235 0.02235 -0.03319
Br6 -0.09459 -0.03392 -0.03435

strain xx -1%
b1 5×4×3 -0.34911200 153.90690262 153.55779063
b2 5×4×3 -0.56883816 169.90365687 169.33481871
b3 5×4×3 -0.60392401 158.54435208 157.94042807
stress -1.1958 -0.3654 -0.2600 0.0007 -0.0263 -0.1001
N1 -1.18429 -0.60190 0.04749
N2 -0.00897 -0.00257 0.01308
N3 0.00706 0.00430 -0.01546
N4 1.18504 0.60124 -0.04582
N5 -0.01365 0.06071 0.04245
N6 0.00164 -0.00070 0.00602
N7 -0.00384 -0.00130 -0.00677
N8 0.00996 -0.06051 -0.04349
O1 -0.06323 -0.04487 0.11885
O2 -0.53337 0.11249 -0.17965
O3 -0.03122 0.04408 0.00264
O4 -0.09869 -0.05678 0.13205
O5 0.43815 0.18718 0.13900
O6 -0.36610 0.15826 0.14995
K1 -0.00332 0.00286 -0.00568
K2 -0.02182 -0.01224 0.00563
Se1 0.05137 -0.05241 -0.05263
Se2 0.00673 0.00413 -0.15892
Se3 0.23451 0.00777 0.07330
Se4 -0.22805 0.08569 -0.06219
Se5 0.50219 -0.13952 0.16924
Se6 0.06579 -0.10656 -0.01805
Se7 -0.28233 -0.15455 -0.28907
Se8 0.14782 0.15909 0.03139
Se9 -0.22544 -0.04634 -0.03065
Se10 0.27264 -0.18492 -0.16030
Br1 -0.03009 0.03428 -0.00381
Br2 -0.04233 -0.04544 0.05057
Br3 0.07961 -0.00395 0.01083
Br4 0.03690 0.03813 0.00923
Br5 -0.00280 -0.02206 0.03360
Br6 0.10017 0.03640 0.03721

strain yy +1%
b1 5×4×3 -0.35492635 153.90690262 153.55197627
b2 5×4×3 -0.57387068 169.90365687 169.32978618
b3 5×4×3 -0.60155347 158.54435208 157.94279861
stress 0.3409 0.7978 0.3059 0.0472 -0.0543 -0.0294
N1 0.29270 0.14488 -0.01330
N2 0.01001 0.04937 -0.14843
N3 -0.01148 -0.04857 0.14654
N4 -0.29039 -0.14463 0.01088
N5 0.22174 -0.82950 -0.56683
N6 0.00036 0.00124 -0.00227
N7 0.00085 -0.00102 0.00260
N8 -0.22152 0.82981 0.56549
O1 0.03213 0.06922 -0.09493
O2 0.05437 -0.03709 0.00804
O3 0.07806 -0.58126 0.02513
O4 0.04988 0.03926 -0.07262
O5 -0.07129 -0.05775 -0.01936
O6 0.12060 -0.08764 -0.05191
K1 0.00084 -0.00719 -0.01458
K2 -0.01473 -0.01388 -0.01069
Se1 -0.03364 0.16221 -0.00921
Se2 -0.10452 0.52793 0.09144
Se3 -0.01715 -0.02656 -0.04571
Se4 -0.00144 -0.05960 0.05896
Se5 -0.01581 0.12531 0.01367
Se6 -0.05933 0.12068 -0.01778
Se7 0.00964 0.09624 0.10556
Se8 0.00884 -0.14586 -0.02924
Se9 0.04774 -0.01411 0.05586
Se10 -0.06380 0.03299 0.11045
Br1 0.03228 -0.07259 0.01997
Br2 0.02737 0.05131 -0.05624
Br3 -0.00946 0.00591 0.00680
Br4 -0.04222 -0.12875 0.00296
Br5 0.00986 0.05343 -0.06050
Br6 -0.04050 -0.05380 -0.01072

strain yy -1%
b1 5×4×3 -0.35375824 153.90690262 153.55314438
b2 5×4×3 -0.56695175 169.90365687 169.33670512
b3 5×4×3 -0.60444251 158.54435208 157.93990957
stress -0.3638 -0.8549 -0.3254 -0.0508 0.0590 0.0352
N1 -0.29445 -0.14229 0.01368
N2 -0.01023 -0.04917 0.15223
N3 0.01178 0.04843 -0.14929
N4 0.29189 0.14232 -0.01104
N5 -0.23483 0.86075 0.60034
N6 -0.00025 -0.00147 0.00406
N7 -0.00092 0.00109 -0.00491
N8 0.23433 -0.86088 -0.59901
O1 -0.03201 -0.07110 0.09794
O2 -0.05546 0.03839 -0.00649
O3 -0.08866 0.64333 -0.02594
O4 -0.05167 -0.03973 0.07494
O5 0.07111 0.05720 0.01780
O6 -0.12334 0.08471 0.05303
K1 -0.00049 0.00804 0.01562
K2 0.01506 0.01575 0.01150
Se1 0.03515 -0.17050 0.01345
Se2 0.11608 -0.58812 -0.09383
Se3 0.01681 0.02653 0.04763
Se4 0.00334 0.06102 -0.06160
Se5 0.01326 -0.13465 -0.01419
Se6 0.06505 -0.12607 0.01585
Se7 -0.00660 -0.10061 -0.10744
Se8 -0.01349 0.15161 0.03129
Se9 -0.04887 0.01436 -0.05716
Se10 0.06266 -0.02920 -0.11820
Br1 -0.03519 0.07712 -0.02199
Br2 -0.02913 -0.05226 0.05894
Br3 0.00957 -0.00752 -0.00793
Br4 0.04760 0.14036 -0.00224
Br5 -0.01048 -0.05383 0.06221
Br6 0.04240 0.05637 0.01078

strain zz +1%
b1 5×4×3 -0.35334489 153.90690262 153.55355773
b2 5×4×3 -0.56551858 169.90365687 169.33813829
b3 5×4×3 -0.60461023 158.54435208 157.93974185
stress 0.2419 0.3046 1.2347 -0.1530 -0.1421 0.0175
N1 0.00587 0.00355 0.00638
N2 0.11045 0.43173 -1.32502
N3 -0.10918 -0.43145 1.33704
N4 -0.00851 -0.00561 -0.00297
N5 0.10497 -0.40523 -0.27238
N6 -0.07195 0.02757 -1.55109
N7 0.06929 -0.02744 1.55882
N8 -0.10822 0.40192 0.27142
O1 0.15793 0.14145 -0.31472
O2 0.07969 -0.02256 0.04214
O3 0.00805 -0.02266 -0.00937
O4 0.15450 0.10950 -0.27453
O5 -0.06218 -0.02639 -0.06192
O6 0.07402 -0.03363 -0.09261
K1 0.00504 0.00123 -0.00260
K2 -0.00624 0.00183 0.01112
Se1 -0.04638 0.08146 0.08967
Se2 -0.16129 -0.11094 0.35874
Se3 0.01569 -0.04254 -0.21073
Se4 0.00313 -0.05837 0.08532
Se5 -0.09252 0.01181 0.07632
Se6 0.00000 0.04336 -0.14408
Se7 -0.10040 -0.06409 0.38168
Se8 0.00783 -0.03111 -0.01810
Se9 0.00706 -0.07984 0.12554
Se10 -0.06250 0.02178 0.18339
Br1 0.00960 -0.02197 0.00367
Br2 0.03654 0.05969 -0.07611
Br3 -0.00979 -0.00074 -0.00434
Br4 -0.00456 -0.02944 0.00811
Br5 -0.00150 0.08763 -0.13670
Br6 -0.00446 -0.01048 -0.04206

strain zz -1%
b1 5×4×3 -0.35532803 153.90690262 153.55157459
b2 5×4×3 -0.57543951 169.90365687 169.32821736
b3 5×4×3 -0.60133516 158.54435208 157.94301692
stress -0.2611 -0.3268 -1.3247 0.1700 0.1580 -0.0207
N1 -0.00437 -0.00258 -0.00728
N2 -0.12095 -0.47164 1.41955
N3 0.11950 0.47183 -1.43286
N4 0.00724 0.00519 0.00304
N5 -0.10648 0.41272 0.27098
N6 0.07979 -0.03054 1.67739
N7 -0.07633 0.03017 -1.68709
N8 0.10996 -0.40869 -0.27012
O1 -0.17222 -0.15365 0.33389
O2 -0.08149 0.02263 -0.04306
O3 -0.00830 0.02451 0.00885
O4 -0.16861 -0.11989 0.28917
O5 0.06407 0.02688 0.06176
O6 -0.07379 0.03306 0.09393
K1 -0.00529 -0.00107 0.00350
K2 0.00668 -0.00161 -0.01086
Se1 0.05140 -0.08882 -0.09830
Se2 0.17581 0.12100 -0.37940
Se3 -0.02153 0.04766 0.22582
Se4 -0.00130 0.06104 -0.08758
Se5 0.09730 -0.00971 -0.08931
Se6 -0.00284 -0.04564 0.16045
Se7 0.11352 0.07236 -0.39876
Se8 -0.00774 0.03139 0.01832
Se9 -0.00673 0.08661 -0.13298
Se10 0.06248 -0.02072 -0.18874
Br1 -0.00968 0.02273 -0.00412
Br2 -0.03896 -0.06268 0.07882
Br3 0.01014 0.00046 0.00396
Br4 0.00400 0.03094 -0.00841
Br5 0.00100 -0.09481 0.14555
Br6 0.00375 0.01084 0.04391

strain yz +2%
b1 5×4×3 -0.36698486 153.90690262 153.53991777
b2 5×4×3 -0.57837046 169.90365687 169.32528641
b3 5×4×3 -0.59838513 158.54435208 157.94596695
stress -0.0119 0.0824 -0.3436 0.6382 0.0351 -0.1272
N1 -0.03363 -0.02547 -0.00268
N2 -0.08074 -0.28144 0.92001
N3 0.07606 0.27808 -0.91961
N4 0.03929 0.01781 -0.00121
N5 0.30176 -1.12512 -0.78282
N6 0.00630 0.00356 0.05404
N7 -0.00056 -0.00193 -0.05194
N8 -0.30255 1.12301 0.77539
O1 -0.16244 -0.23601 0.29730
O2 -0.07434 0.01492 -0.06479
O3 0.02943 0.04334 -0.06990
O4 -0.16601 -0.13961 0.24584
O5 -0.10585 -0.04083 -0.06731
O6 0.13890 -0.09706 -0.10513
K1 -0.03023 -0.02229 -0.01145
K2 0.00102 -0.01128 0.00533
Se1 -0.04058 -0.02496 0.18121
Se2 0.12721 0.23434 -0.21007
Se3 0.03862 -0.09085 -0.07519
Se4 0.09580 0.12360 -0.13651
Se5 0.06257 0.00472 0.04684
Se6 -0.02524 -0.01001 0.08626
Se7 0.30356 0.19267 -0.14585
Se8 0.06568 -0.06113 -0.06300
Se9 -0.00522 0.12195 -0.16759
Se10 -0.12271 0.21715 0.05769
Br1 -0.01957 0.04904 -0.03564
Br2 -0.08303 -0.12749 0.13251
Br3 0.00876 0.01053 -0.00245
Br4 -0.00219 0.01223 -0.04414
Br5 -0.01842 -0.13168 0.18811
Br6 -0.02163 -0.01981 -0.03322

strain yz -2%
b1 5×4×3 -0.34157287 153.90690262 153.56532976
b2 5×4×3 -0.56276458 169.90365687 169.34089228
b3 5×4×3 -0.60756817 158.54435208 157.93678391
stress -0.0098 -0.1135 0.3019 -0.6352 -0.0206 0.1285
N1 0.03775 0.02746 0.00313
N2 0.07703 0.28514 -0.88049
N3 -0.07251 -0.28219 0.88065
N4 -0.04356 -0.01992 0.00268
N5 -0.32781 1.20645 0.82663
N6 -0.00674 -0.00197 -0.06824
N7 0.00086 0.00004 0.06572
N8 0.32840 -1.20341 -0.81841
O1 0.14981 0.22470 -0.27724
O2 0.07451 -0.01550 0.06858
O3 -0.02868 -0.04256 0.06678
O4 0.15539 0.13665 -0.23366
O5 0.10870 0.03929 0.06566
O6 -0.14699 0.10170 0.10932
K1 0.02952 0.02546 0.00967
K2 -0.00071 0.00997 -0.00692
Se1 0.04816 0.01265 -0.18535
Se2 -0.11547 -0.22492 0.19177
Se3 -0.04380 0.09319 0.08849
Se4 -0.08665 -0.11397 0.12582
Se5 -0.05887 -0.00484 -0.04903
Se6 0.02541 0.00685 -0.08229
Se7 -0.29625 -0.18935 0.13058
Se8 -0.06767 0.06345 0.06321
Se9 0.00856 -0.10974 0.15055
Se10 0.12506 -0.21690 -0.07020
Br1 0.01917 -0.04686 0.03530
Br2 0.07357 0.11794 -0.12174
Br3 -0.00980 -0.01062 0.00073
Br4 0.00208 -0.01142 0.04146
Br5 0.01611 0.12023 -0.16804
Br6 0.02542 0.02299 0.03487

strain xz +2%
b1 5×4×3 -0.36136092 153.90690262 153.54554171
b2 5×4×3 -0.57556986 169.90365687 169.32808700
b3 5×4×3 -0.59925456 158.54435208 157.94509752
stress 0.0319 -0.1215 -0.3122 0.0300 0.5075 -0.0170
N1 -0.08322 -0.03683 -0.00431
N2 -0.00757 -0.07915 0.23133
N3 0.01374 0.07498 -0.23005
N4 0.07828 0.04171 -0.00081
N5 -0.07904 0.31172 0.20709
N6 0.00101 0.00497 -0.16503
N7 0.00111 -0.00039 0.16121
N8 0.07843 -0.31129 -0.21528
O1 -0.22193 -0.16614 0.35689
O2 0.34764 -0.07743 0.20104
O3 0.00489 0.00535 0.01540
O4 -0.27534 -0.17328 0.32229
O5 -0.26879 -0.09800 -0.14679
O6 -0.29878 0.11915 0.19972
K1 0.00275 -0.03330 -0.00180
K2 -0.02555 0.01480 -0.02102
Se1 0.04708 -0.03065 -0.11178
Se2 0.28028 0.15198 -0.36611
Se3 -0.09631 0.05898 0.07332
Se4 0.06972 0.06178 -0.02968
Se5 -0.28210 0.10088 -0.22795
Se6 -0.01833 -0.03332 0.00653
Se7 0.60008 0.28140 -0.19519
Se8 -0.03402 0.06292 0.01031
Se9 0.03471 -0.00567 0.01808
Se10 0.36897 -0.12723 -0.14448
Br1 0.00142 -0.00449 0.00940
Br2 -0.07938 -0.07219 0.07992
Br3 -0.01624 0.01096 -0.00674
Br4 -0.02075 -0.00967 0.00044
Br5 -0.04221 -0.01189 -0.00576
Br6 -0.08053 -0.03065 -0.02018

strain xz -2%
b1 5×4×3 -0.34746470 153.90690262 153.55943793
b2 5×4×3 -0.56529710 169.90365687 169.33835977
b3 5×4×3 -0.60674092 158.54435208 157.93761115
stress -0.0607 0.1053 0.2876 -0.0258 -0.4977 0.0171
N1 0.09662 0.04330 0.00255
N2 0.01261 0.08117 -0.23856
N3 -0.01910 -0.07717 0.23754
N4 -0.09166 -0.04814 0.00331
N5 0.08322 -0.31010 -0.20832
N6 -0.00537 -0.00508 0.15161
N7 0.00287 0.00008 -0.14833
N8 -0.08297 0.31039 0.21645
O1 0.21033 0.15156 -0.32937
O2 -0.36947 0.08310 -0.20345
O3 -0.00596 -0.00443 -0.01619
O4 0.25464 0.15533 -0.29082
O5 0.28811 0.10751 0.14857
O6 0.27787 -0.10484 -0.18918
K1 -0.00316 0.03597 -0.00070
K2 0.02886 -0.01429 0.01720
Se1 -0.04424 0.02555 0.10278
Se2 -0.27090 -0.13993 0.33627
Se3 0.09331 -0.05418 -0.06451
Se4 -0.06695 -0.05655 0.02829
Se5 0.30671 -0.10840 0.22957
Se6 0.01751 0.03173 -0.00474
Se7 -0.59984 -0.27364 0.16103
Se8 0.03221 -0.06025 -0.01101
Se9 -0.03329 0.00502 -0.01600
Se10 -0.34839 0.11112 0.13186
Br1 -0.00095 0.00478 -0.00983
Br2 0.07482 0.06508 -0.07403
Br3 0.01775 -0.01090 0.00609
Br4 0.01933 0.01045 -0.00018
Br5 0.04284 0.01102 0.00702
Br6 0.08263 0.03472 0.02509

strain xy +2%
b1 5×4×3 -0.35927605 153.90690262 153.54762658
b2 5×4×3 -0.56917884 169.90365687 169.33447803
b3 5×4×3 -0.60627167 158.54435208 157.93808041
stress 0.1637 -0.0789 0.0293 -0.1293 -0.0163 0.6376
N1 1.11817 0.56525 -0.04010
N2 0.00384 0.01819 -0.07556
N3 -0.00659 -0.02060 0.07080
N4 -1.11758 -0.56068 0.04404
N5 -0.11523 0.45709 0.31597
N6 0.00152 0.00069 0.00764
N7 0.00084 0.00190 -0.00373
N8 0.11544 -0.45592 -0.31614
O1 0.07835 0.08909 -0.15541
O2 -0.22146 0.11080 -0.06396
O3 -0.05853 0.16818 0.02398
O4 0.09159 0.09384 -0.11967
O5 -0.34120 -0.13866 -0.09202
O6 -0.31292 0.23431 0.14057
K1 -0.00898 0.00356 -0.02518
K2 0.01331 -0.02053 0.00737
Se1 0.10948 -0.07273 -0.05895
Se2 -0.02006 -0.24044 0.13086
Se3 0.01378 0.00415 0.05949
Se4 -0.13785 -0.02794 0.07118
Se5 0.28786 -0.03151 0.04401
Se6 0.16577 -0.12357 -0.02844
Se7 0.26202 0.02876 0.23948
Se8 -0.23712 0.07242 0.05954
Se9 0.05626 0.04595 0.01159
Se10 0.34568 -0.15238 -0.12259
Br1 -0.05509 0.06276 -0.01170
Br2 0.05896 0.06128 -0.07592
Br3 0.00453 -0.02507 0.00525
Br4 -0.07440 -0.10155 -0.00386
Br5 0.03739 0.02046 -0.02229
Br6 -0.05775 -0.06712 -0.01622

strain xy -2%
b1 5×4×3 -0.34969296 153.90690262 153.55720966
b2 5×4×3 -0.57142574 169.90365687 169.33223112
b3 5×4×3 -0.59976440 158.54435208 157.94458768
stress -0.2192 0.0501 -0.0468 0.1264 0.0177 -0.6418
N1 -1.19071 -0.58428 0.04349
N2 -0.00412 -0.01876 0.07775
N3 0.00637 0.02171 -0.07280
N4 1.18967 0.57974 -0.04758
N5 0.12287 -0.45412 -0.31184
N6 -0.00090 -0.00133 -0.00552
N7 -0.00148 -0.00188 0.00113
N8 -0.12337 0.45314 0.31220
O1 -0.07852 -0.08864 0.16264
O2 0.20833 -0.11459 0.06225
O3 0.05761 -0.16799 -0.02663
O4 -0.09937 -0.09509 0.12696
O5 0.36600 0.14430 0.09754
O6 0.28927 -0.22472 -0.12691
K1 0.00663 -0.00533 0.02574
K2 -0.00909 0.02212 -0.00462
Se1 -0.10654 0.06767 0.05721
Se2 0.02161 0.24069 -0.13881
Se3 -0.01269 -0.00262 -0.05688
Se4 0.13917 0.03168 -0.07725
Se5 -0.28054 0.02584 -0.04194
Se6 -0.15335 0.10532 0.02295
Se7 -0.27830 -0.03933 -0.25470
Se8 0.23422 -0.05330 -0.05529
Se9 -0.06629 -0.04930 -0.01166
Se10 -0.32974 0.13964 0.10581
Br1 0.05074 -0.05624 0.01060
Br2 -0.06206 -0.06420 0.08335
Br3 -0.00455 0.02474 -0.00581
Br4 0.08203 0.11252 0.00496
Br5 -0.03899 -0.02053 0.02297
Br6 0.06607 0.07312 0.02069
```

A change of one cycle is a polarisation of one electron's charge times that vector over the volume. For the strain yz the phases change by -0.02541, -0.01561, 0.00918 over 4%. Multiplying by the unstrained vectors, dividing by 815.83 Å³ and by the strain, and taking 1 e/Å² as 16.022 C/m² gives -0.100, -0.061, 0.057 C/m² along x, y and z. Here and below a 3×6 matrix has the polarisation along x, y and z as rows and the strains xx, yy, zz, yz, xz and xy as columns. With the atoms held, and averaged over the symmetry, the piezoelectric tensor e in C/m² is:

```
-0.074  -0.025   0.039  -0.100  -0.056  -0.033
-0.025  -0.057   0.085  -0.061  -0.038   0.001
 0.024   0.036  -0.041   0.057   0.047  -0.040
```

The mode at 14 cm⁻¹ (A) can't be told from zero, as the noise in the force constants is worth up to 20 cm⁻¹ there.

The atoms' shifts under a strain go as the inverse of the force constants, so with such a mode they aren't defined, and the relaxed tensor isn't given.

## Polarisation

The point group 1 is polar. A polarisation has a meaning only against a non-polar reference, and the nearest centrosymmetric arrangement that was found in this cell needs an atom to move by 3.35 Å, so none is given.

## Second harmonics

Third-order perturbation theory in r²SCAN gives the electrons' static second-order susceptibility, half of which is the second-harmonic tensor. In pm/V, with the harmonic's polarisation as rows and the pump's pairs xx, yy, zz, yz, xz and xy as columns, it returned the susceptibility:

```
-12.3069   28.9285    0.6390    5.7471    0.5017   12.9374
 12.9374    5.7451    0.2954   10.1536    5.7471   28.9285
  0.5017   10.1536   -8.2229    0.2954    0.6390    5.7471
```

Halved and averaged over the symmetry, that is:

```
-6.153  14.464   0.319   2.874   0.251   6.469
 6.469   2.873   0.148   5.077   2.874  14.464
 0.251   5.077  -4.111   0.148   0.319   2.874
```

The largest static second-harmonic coefficient is d₁₂ = 14.5 ± 0.6 pm/V, and the root mean square for a powder is 11.1. That error bar is the program's own bound. These are the limits at long wavelength. The indices' dispersion, which decides whether the phases can be matched, isn't included.

The error bars are numerical, and rounded up. They leave out the functional's own error, which is usually the larger, and all effects of temperature.

```
Our DFT code, r²SCAN+rVV10, the stress and forces of a strained cell: 32 atoms (P1 at rest), 5×4×3 k-points, 500 eV, 17 s (median of 12 runs) on one NVIDIA GB200 GPU
```

## Limits

All values are at 0 K, for a single domain.
